# A search under pressure: ErAs3O9

DFT here is VASP in r²SCAN+rVV10.

S522 at 18 GPa, as DFT relaxed it:
R3m; a 9.244, b 9.244, c 9.768, α 90.0, β 90.0, γ 120.0
Er 3a 0.000 0.000 0.046
Er 3a 0.000 0.000 0.633
As 18c 0.019 0.687 0.473
O 9b 0.243 0.757 0.514
O 9b 0.808 0.192 0.421
O 18c 0.743 0.741 0.640
O 9b 0.092 0.185 0.440
O 9b 0.866 0.134 0.173
Er has 9 or 12 O at 2.31–2.54 Å; As has 6 O at 1.74–1.88 Å.

VASP's OSZICAR for S522 at 18 GPa, and the stress from its OUTCAR, to which the script adds a correction for the finite basis (the Pulay stress):
       N       E                     dE             d eps       ncg     rms          rms(c)
DAV:   1    -0.303089604728E+03   -0.30309E+03   -0.59279E+00  6024   0.193E+01    0.277E+00
DAV:   2    -0.303121083995E+03   -0.31479E-01   -0.44266E-01  5784   0.400E+00    0.167E+00
DAV:   3    -0.303120100419E+03    0.98358E-03   -0.71081E-02  6200   0.181E+00    0.329E-01
DAV:   4    -0.303119817062E+03    0.28336E-03   -0.63759E-03  5896   0.668E-01    0.153E-01
DAV:   5    -0.303119633102E+03    0.18396E-03   -0.17293E-03  6688   0.298E-01    0.346E-02
DAV:   6    -0.303119664953E+03   -0.31850E-04   -0.20667E-04  5440   0.908E-02    0.197E-02
DAV:   7    -0.303119677880E+03   -0.12927E-04   -0.12940E-05  3328   0.362E-02    0.844E-03
DAV:   8    -0.303119680884E+03   -0.30037E-05   -0.52555E-06  3216   0.328E-02
   1 F= -.30311968E+03 E0= -.30311968E+03  d E =-.373911E-40
  in kB     177.78263   177.78263   177.80833    -0.00000     0.00000    -0.00000
  external pressure =      177.79 kB  Pullay stress =        0.00 kB

P1 at 18 GPa, as DFT relaxed it:
C2; a 11.160, b 4.458, c 4.770, α 90.0, β 102.1, γ 90.0
Er 2a 0.000 0.126 0.000
As 4c 0.247 0.762 0.257
As 2b 0.000 0.632 0.500
O 4c 0.310 0.457 0.079
O 4c 0.408 0.119 0.782
O 4c 0.297 0.608 0.601
O 4c 0.399 0.925 0.258
O 2b 0.000 0.997 0.500
Er has 12 O at 2.27–2.63 Å; As has 5 or 6 O at 1.62–1.85 Å.

VASP's OSZICAR for P1 at 18 GPa, and the stress from its OUTCAR, to which the script adds a correction for the finite basis (the Pulay stress):
       N       E                     dE             d eps       ncg     rms          rms(c)
DAV:   1    -0.151012732571E+03   -0.15101E+03   -0.32960E+00 11992   0.237E+01    0.210E+00
DAV:   2    -0.151032416403E+03   -0.19684E-01   -0.45373E-01 10896   0.754E+00    0.116E+00
DAV:   3    -0.151037997129E+03   -0.55807E-02   -0.90796E-02 13536   0.276E+00    0.513E-01
DAV:   4    -0.151037992874E+03    0.42548E-05   -0.46883E-03 12184   0.839E-01    0.182E-01
DAV:   5    -0.151038030593E+03   -0.37719E-04   -0.88862E-04 12440   0.342E-01    0.468E-02
DAV:   6    -0.151038058875E+03   -0.28281E-04   -0.17539E-04 12600   0.128E-01    0.272E-02
DAV:   7    -0.151038069032E+03   -0.10157E-04   -0.28291E-05 11040   0.715E-02    0.101E-02
DAV:   8    -0.151038073155E+03   -0.41233E-05   -0.35780E-06  6648   0.214E-02    0.357E-03
DAV:   9    -0.151038075024E+03   -0.18686E-05   -0.15266E-06  5648   0.184E-02
   1 F= -.15103808E+03 E0= -.15103808E+03  d E =-.299270E-24
  in kB     177.10378   177.28622   177.10258     0.00000    -0.00000    -0.04199
  external pressure =      177.16 kB  Pullay stress =        0.00 kB

P2 at 18 GPa, as DFT relaxed it:
P-1; a 4.751, b 6.047, c 9.018, α 71.6, β 81.4, γ 76.4
Er 2i 0.844 0.269 0.629
As 2i 0.888 0.443 0.150
As 2i 0.343 0.993 0.890
As 2i 0.404 0.213 0.393
O 2i 0.906 0.136 0.160
O 2i 0.687 0.639 0.465
O 2i 0.589 0.963 0.735
O 2i 0.240 0.436 0.041
O 2i 0.537 0.456 0.257
O 2i 0.748 0.042 0.467
O 2i 0.956 0.639 0.663
O 2i 0.622 0.148 0.917
O 2i 0.106 0.258 0.833
Er has 12 O at 2.28–2.72 Å; As has 5 or 6 O at 1.69–1.88 Å.

VASP's OSZICAR for P2 at 18 GPa, and the stress from its OUTCAR, to which the script adds a correction for the finite basis (the Pulay stress):
       N       E                     dE             d eps       ncg     rms          rms(c)
DAV:   1    -0.302528120530E+03   -0.30253E+03   -0.53536E+00 14404   0.183E+01    0.272E+00
DAV:   2    -0.302531123189E+03   -0.30027E-02   -0.42880E-01 14060   0.427E+00    0.162E+00
DAV:   3    -0.302531673171E+03   -0.54998E-03   -0.93367E-02 16473   0.189E+00    0.565E-01
DAV:   4    -0.302530041890E+03    0.16313E-02   -0.10885E-02 13900   0.957E-01    0.222E-01
DAV:   5    -0.302530105605E+03   -0.63715E-04   -0.16117E-03 16324   0.263E-01    0.478E-02
DAV:   6    -0.302530116115E+03   -0.10510E-04   -0.11648E-04 13692   0.102E-01    0.246E-02
DAV:   7    -0.302530118348E+03   -0.22329E-05   -0.38612E-05 10700   0.550E-02
   1 F= -.30253012E+03 E0= -.30253012E+03  d E =-.902984E-41
  in kB     176.90797   177.00336   176.89983    -0.03240    -0.12730     0.02914
  external pressure =      176.94 kB  Pullay stress =        0.00 kB

S2 at 18 GPa, as DFT relaxed it:
P-3m1; a 8.182, b 8.182, c 4.566, α 90.0, β 90.0, γ 120.0
Er 2d 0.333 0.667 0.510
As 6g 0.674 0.000 0.000
O 6i 0.460 0.919 0.779
O 6i 0.875 0.750 0.227
O 6i 0.212 0.424 0.221
Er has 6 O at 2.17 Å; As has 6 O at 1.77–1.83 Å.

VASP's OSZICAR for S2 at 18 GPa, and the stress from its OUTCAR, to which the script adds a correction for the finite basis (the Pulay stress):
       N       E                     dE             d eps       ncg     rms          rms(c)
DAV:   1    -0.304658456499E+03   -0.30466E+03   -0.50462E+00  6360   0.176E+01    0.289E+00
DAV:   2    -0.304668172837E+03   -0.97163E-02   -0.46533E-01  6504   0.399E+00    0.176E+00
DAV:   3    -0.304668604069E+03   -0.43123E-03   -0.96024E-02  7496   0.186E+00    0.511E-01
DAV:   4    -0.304666279075E+03    0.23250E-02   -0.10199E-02  6416   0.842E-01    0.259E-01
DAV:   5    -0.304666401322E+03   -0.12225E-03   -0.25935E-03  7448   0.319E-01    0.487E-02
DAV:   6    -0.304666388911E+03    0.12411E-04   -0.22882E-04  5832   0.136E-01    0.201E-02
DAV:   7    -0.304666409256E+03   -0.20345E-04   -0.62839E-05  5344   0.467E-02    0.792E-03
DAV:   8    -0.304666406256E+03    0.29997E-05   -0.39161E-06  3416   0.263E-02
   1 F= -.30466641E+03 E0= -.30466641E+03  d E =-.218784E-29
  in kB     177.44234   177.44234   176.92998    -0.00000    -0.00000    -0.00000
  external pressure =      177.27 kB  Pullay stress =        0.00 kB

ErAsO4 at 18 GPa, as DFT relaxed it:
I41/a (origin choice 1); a 4.825, b 4.825, c 10.664, α 90.0, β 90.0, γ 90.0
Er 4a 0.000 0.500 0.250
As 4b 0.500 0.000 0.250
O 16f 0.748 0.345 0.668
Er has 8 O at 2.23–2.28 Å; As has 4 O at 1.68 Å.

VASP's OSZICAR for ErAsO4 at 18 GPa, and the stress from its OUTCAR, to which the script adds a correction for the finite basis (the Pulay stress):
       N       E                     dE             d eps       ncg     rms          rms(c)
DAV:   1    -0.173799291887E+03   -0.17380E+03   -0.33009E+00  5096   0.203E+01    0.268E+00
DAV:   2    -0.173798732245E+03    0.55964E-03   -0.29149E-01  4880   0.567E+00    0.144E+00
DAV:   3    -0.173801511860E+03   -0.27796E-02   -0.50077E-02  5624   0.189E+00    0.503E-01
DAV:   4    -0.173801728214E+03   -0.21635E-03   -0.26618E-03  4824   0.420E-01    0.183E-01
DAV:   5    -0.173801856396E+03   -0.12818E-03   -0.29209E-04  5216   0.217E-01    0.436E-02
DAV:   6    -0.173801870559E+03   -0.14163E-04   -0.54857E-05  4712   0.611E-02    0.834E-03
DAV:   7    -0.173801874039E+03   -0.34802E-05   -0.42352E-06  2648   0.234E-02
   1 F= -.17380187E+03 E0= -.17380187E+03  d E =-.147450E-33
  in kB     177.45459   177.45459   177.40377     0.00170     0.00000     0.00000
  external pressure =      177.44 kB  Pullay stress =        0.00 kB

As2O5 at 18 GPa, as DFT relaxed it:
C2/c; a 11.429, b 4.415, c 4.877, α 90.0, β 104.1, γ 90.0
As 8f 0.363 0.268 0.214
O 4e 0.000 0.419 0.750
O 8f 0.100 0.908 0.948
O 8f 0.201 0.415 0.129
As has 6 O at 1.71–1.96 Å.

VASP's OSZICAR for As2O5 at 18 GPa, and the stress from its OUTCAR, to which the script adds a correction for the finite basis (the Pulay stress):
       N       E                     dE             d eps       ncg     rms          rms(c)
DAV:   1    -0.130459811847E+03   -0.13046E+03   -0.38947E+00 12148   0.233E+01    0.229E+00
DAV:   2    -0.130418192130E+03    0.41620E-01   -0.50066E-01 12060   0.952E+00    0.101E+00
DAV:   3    -0.130425292791E+03   -0.71007E-02   -0.98876E-02 13692   0.211E+00    0.522E-01
DAV:   4    -0.130425382478E+03   -0.89687E-04   -0.10233E-02 12412   0.129E+00    0.236E-01
DAV:   5    -0.130424750756E+03    0.63172E-03   -0.15568E-03 13884   0.619E-01    0.418E-02
DAV:   6    -0.130424783899E+03   -0.33143E-04   -0.58286E-04 12740   0.175E-01    0.248E-02
DAV:   7    -0.130424794649E+03   -0.10750E-04   -0.44977E-05 11172   0.778E-02    0.112E-02
DAV:   8    -0.130424798008E+03   -0.33595E-05   -0.37313E-06  6773   0.213E-02
   1 F= -.13042480E+03 E0= -.13042480E+03  d E =-.296082E-35
  in kB     177.56894   177.13479   177.71857     0.00000     0.00000     0.15411
  external pressure =      177.47 kB  Pullay stress =        0.00 kB
